# Local structure and the atoms' vibrations: Rb9Ca5Sn4H27, polymorph S67

The nominal charges in Rb9Ca5Sn4H27 are Rb +1, Ca +2, Sn +2 and H -1.

Local structure and the atoms' vibrations of polymorph S67: near contacts, from the learned potential's harmonic phonons
| Pair | Contacts in the primitive cell | Mean length (Å) | Static variance (Å²) | Thermal σ² at 20 K (Å²) | At 300 K | Range of lengths (Å) | Range of σ² at 300 K |
| --- | --- | --- | --- | --- | --- | --- | --- |
| H–H | 2 | 0.750 | 0.0000 | 0.0078 | 0.0079 | 0.747 to 0.753 | 0.0077 to 0.0080 |
| Ca–H | 34 | 2.305 | 0.0080 | 0.0206 | 0.0246 | 2.165 to 2.530 | 0.0169 to 0.0521 |
| Rb–H | 69 | 3.044 | 0.0349 | 0.0383 | 0.0862 | 2.672 to 3.551 | 0.0279 to 0.5284 |
| Sn–H | 8 | 1.798 | 0.0003 | 0.0107 | 0.0108 | 1.774 to 1.829 | 0.0102 to 0.0116 |

The atoms' vibrations in S67, where β is the reduced partition function ratio for a nominal isotope one unit heavier than the element's mean mass
| Element | Kinetic energy at 300 K (meV) | Mean force constant (N/m) | 1000 ln β per mass unit at 300 K | At 600 K |
| --- | --- | --- | --- | --- |
| H | 84.82 | 68 | 886.88 | 298.19 |
| Ca | 42.03 | 114 | 3.06 | 0.82 |
| Rb | 39.16 | 26 | 0.17 | 0.04 |
| Sn | 39.96 | 151 | 0.38 | 0.12 |

Limits and warnings
The motion is harmonic, so the peaks are symmetric. These values have no error bar of their own.
For these phonons DFT's structure of S67 was relaxed afresh in the learned potential, which changed it by −0.6% in volume and up to 0.98 Å in an atom's place. The phonons are those of the result, which can differ from the search's structure too.
In S67 81% of the rms force at 100 K isn't harmonic, so its values at that temperature and above are rough.
No separate long-range electric term is added to the phonons, so the splitting of longitudinal from transverse optical modes is missing at Γ and rough near it.
The Rb–H shell has no clear end, as the next distance after 3.551 Å is 3.633 Å.
No G(r) is given for neutrons, since the mean scattering length that divides it is near zero or isn't tabulated.
Hydrogen's ln β is rough, since it is first order in a mass that doubles.

Wall time and hardware
The phonons, the pair distributions and the neutron spectra together, in the learned potential, for S67 (45 atoms in the cell): 22 s on one H100 and 20 CPU cores, both shared with up to five other calculations.
